# More states and competing phases in DFT: K2Tl2Ag2Sn9Au3Cl27

DFT here is VASP in r²SCAN+rVV10.

S3, as DFT relaxed it:
P1; a 10.185, b 10.531, c 12.908, α 106.7, β 90.9, γ 100.2
K 0.526 0.794 0.990
K 0.719 0.906 0.371
Tl 0.163 0.673 0.379
Tl 0.421 0.049 0.714
Ag 0.077 0.101 0.321
Ag 0.390 0.191 0.108
Sn 0.802 0.122 0.035
Sn 0.908 0.384 0.495
Sn 0.005 0.893 0.721
Sn 0.601 0.688 0.599
Sn 0.766 0.407 0.866
Sn 0.777 0.515 0.199
Sn 0.160 0.416 0.019
Sn 0.093 0.848 0.050
Sn 0.451 0.271 0.491
Au 0.899 0.379 0.035
Au 0.671 0.445 0.549
Au 0.842 0.663 0.669
Cl 0.564 0.084 0.949
Cl 0.814 0.889 0.925
Cl 0.714 0.037 0.184
Cl 0.595 0.356 0.241
Cl 0.965 0.349 0.307
Cl 0.952 0.163 0.499
Cl 0.123 0.526 0.563
Cl 0.137 0.927 0.571
Cl 0.195 0.907 0.846
Cl 0.472 0.661 0.433
Cl 0.688 0.923 0.617
Cl 0.433 0.731 0.724
Cl 0.304 0.278 0.633
Cl 0.695 0.245 0.690
Cl 0.594 0.529 0.847
Cl 0.640 0.665 0.160
Cl 0.945 0.543 0.796
Cl 0.833 0.649 0.391
Cl 0.981 0.122 0.790
Cl 0.311 0.266 0.939
Cl 0.297 0.495 0.186
Cl 0.255 0.594 0.943
Cl 0.331 0.948 0.135
Cl 0.016 0.844 0.248
Cl 0.076 0.102 0.106
Cl 0.451 0.032 0.440
Cl 0.296 0.273 0.348
K has 8 Cl at 3.08–3.54 Å; Tl has 7 or 9 Cl at 3.14–3.51 Å; Ag has 4 or 5 Cl at 2.56–3.17 Å (uncounted ones from 3.08); Sn has 3 or 4 Cl at 2.37–3.03 Å (uncounted ones from 2.98); Au has 1 to 9 Cl at 2.64–4.34 Å (uncounted ones from 3.51); Sn–Au contacts of 2.58 Å.

The relaxation of S3 on the coarser k-mesh, printed by the script:
step   energy/eV  volume/Å³  force/(eV/Å)  pressure/GPa  cycles
   1  -732.20116   1301.497        0.3034         0.886      13
   2  -732.18707   1327.699        0.3194         0.726      14
   3  -732.27943   1289.749        0.1656         0.274      26
   4   -732.2967   1316.994        0.0727        -0.183      30
   5  -732.27313   1286.064        0.5986           0.3      54
   6  -732.28397   1288.959        0.1781         0.378      28
   7  -732.29595   1303.896        0.0989         0.182      29
   8  -732.30292   1299.436         0.048         0.201      18
   9  -732.30524   1301.684        0.0386         0.092      31

VASP's OSZICAR for S3, on the final 3×3×2 k-mesh:
       N       E                     dE             d eps       ncg     rms          rms(c)
DAV:   1    -0.732226673102E+03   -0.73223E+03   -0.99587E+00  9784   0.222E+01    0.844E+00
DAV:   2    -0.732248219160E+03   -0.21546E-01   -0.12854E+00 11120   0.104E+01    0.492E+00
DAV:   3    -0.732260038808E+03   -0.11820E-01   -0.32082E-01  9296   0.574E+00    0.115E+00
DAV:   4    -0.732275498703E+03   -0.15460E-01   -0.21861E-01 10984   0.342E+00    0.112E+00
DAV:   5    -0.732277426454E+03   -0.19278E-02   -0.35944E-02 11168   0.124E+00    0.616E-01
DAV:   6    -0.732277087718E+03    0.33874E-03   -0.65503E-03 11048   0.647E-01    0.266E-01
DAV:   7    -0.732276150681E+03    0.93704E-03   -0.23397E-03  9376   0.552E-01    0.874E-02
DAV:   8    -0.732276333124E+03   -0.18244E-03   -0.21602E-03 10088   0.227E-01    0.673E-02
DAV:   9    -0.732276254435E+03    0.78689E-04   -0.23332E-04  8128   0.114E-01    0.492E-02
DAV:  10    -0.732276174066E+03    0.80369E-04   -0.32047E-05  4808   0.683E-02    0.286E-02
DAV:  11    -0.732276093672E+03    0.80394E-04   -0.82968E-05  5512   0.660E-02    0.107E-02
DAV:  12    -0.732276128899E+03   -0.35227E-04   -0.19436E-05  4048   0.687E-02    0.709E-03
DAV:  13    -0.732276125757E+03    0.31421E-05   -0.12926E-05  4000   0.446E-02
   1 F= -.73227613E+03 E0= -.73227613E+03  d E =-.968531E-74

S7, as DFT relaxed it:
P1; a 10.248, b 10.539, c 12.776, α 72.3, β 87.4, γ 80.6
K 0.961 0.015 0.644
K 0.586 0.192 0.869
Tl 0.592 0.033 0.305
Tl 0.520 0.775 0.781
Ag 0.833 0.525 0.644
Ag 0.444 0.738 0.077
Sn 0.205 0.116 0.959
Sn 0.107 0.389 0.485
Sn 0.012 0.880 0.296
Sn 0.421 0.694 0.434
Sn 0.235 0.392 0.114
Sn 0.160 0.562 0.788
Sn 0.835 0.387 0.999
Sn 0.879 0.801 0.968
Sn 0.560 0.275 0.509
Au 0.087 0.367 0.952
Au 0.349 0.453 0.473
Au 0.179 0.664 0.364
Cl 0.399 0.107 0.072
Cl 0.199 0.874 0.050
Cl 0.342 0.076 0.804
Cl 0.377 0.500 0.716
Cl 0.049 0.303 0.679
Cl 0.072 0.200 0.433
Cl 0.892 0.524 0.432
Cl 0.870 0.934 0.437
Cl 0.832 0.870 0.186
Cl 0.611 0.696 0.543
Cl 0.322 0.914 0.441
Cl 0.537 0.752 0.260
Cl 0.705 0.283 0.358
Cl 0.370 0.291 0.278
Cl 0.399 0.539 0.014
Cl 0.189 0.784 0.793
Cl 0.106 0.557 0.195
Cl 0.053 0.651 0.608
Cl 0.051 0.103 0.201
Cl 0.699 0.219 0.083
Cl 0.698 0.468 0.827
Cl 0.734 0.545 0.091
Cl 0.624 0.880 0.969
Cl 0.831 0.769 0.779
Cl 0.902 0.050 0.880
Cl 0.565 0.034 0.570
Cl 0.723 0.272 0.641
K has 7 or 8 Cl at 3.10–3.63 Å; Tl has 9 Cl at 3.18–3.77 Å; Ag has 4 or 6 Cl at 2.58–3.07 Å; Sn has 3 Cl at 2.36–2.62 Å; Au has 2 to 7 Cl at 2.91–4.23 Å (uncounted ones from 3.61); Sn–Au contacts of 2.55–2.58 Å.

The relaxation of S7 on the coarser k-mesh, printed by the script:
step   energy/eV  volume/Å³  force/(eV/Å)  pressure/GPa  cycles
   1  -732.16332    1302.57         0.346         0.889      11
   2  -732.14613   1328.788        0.3345         0.716      27
   3  -732.27606   1308.645        0.0886         0.054      21
   4  -732.26784   1300.736         0.142         0.023      21
   5  -732.27968   1303.786        0.0728         0.094      19
   6  -732.26866   1300.991        0.0803         0.084      23
   7  -732.27678   1302.956        0.0471         0.093      20
   8  -732.27853   1303.691        0.0621          0.05      17
   9  -732.27364   1301.804        0.1437          0.02      21
  10   -732.2815   1304.525        0.1002         0.083      51
  11  -732.27928   1309.211        0.0407        -0.063      27
  12  -732.27836   1303.285        0.0496        -0.035      25
  13  -732.28262   1296.247        0.0618         0.072      25
  14  -732.27992    1292.33         0.056         0.073      22
  15  -732.28263   1296.247        0.0599         0.054      14
  16  -732.26173   1322.338        0.0556        -0.229      13
  17  -732.28677   1298.059         0.071         -0.05      14
  18  -732.28012   1293.363        0.0504         0.118      20
  19  -732.28589   1296.532         0.033         0.072      22

VASP's OSZICAR for S7, on the final 3×3×2 k-mesh:
       N       E                     dE             d eps       ncg     rms          rms(c)
DAV:   1    -0.732296048950E+03   -0.73230E+03   -0.13947E+01  9690   0.274E+01    0.887E+00
DAV:   2    -0.732229124401E+03    0.66925E-01   -0.14457E+00 10920   0.134E+01    0.610E+00
DAV:   3    -0.732255073695E+03   -0.25949E-01   -0.55677E-01 11010   0.607E+00    0.162E+00
DAV:   4    -0.732254272363E+03    0.80133E-03   -0.11923E-01 10920   0.385E+00    0.675E-01
DAV:   5    -0.732256732793E+03   -0.24604E-02   -0.39878E-02 11400   0.981E-01    0.330E-01
DAV:   6    -0.732256401062E+03    0.33173E-03   -0.61132E-03 10065   0.843E-01    0.188E-01
DAV:   7    -0.732256076142E+03    0.32492E-03   -0.26676E-03 11325   0.296E-01    0.812E-02
DAV:   8    -0.732255859148E+03    0.21699E-03   -0.52043E-04 10050   0.234E-01    0.481E-02
DAV:   9    -0.732255711152E+03    0.14800E-03   -0.29333E-04  8700   0.807E-02    0.236E-02
DAV:  10    -0.732255717487E+03   -0.63354E-05   -0.30523E-05  5595   0.716E-02
   1 F= -.73225572E+03 E0= -.73225572E+03  d E =-.175403E-27

S9, as DFT relaxed it:
P1; a 10.243, b 10.555, c 12.739, α 106.0, β 91.8, γ 100.4
K 0.418 0.043 0.709
K 0.716 0.899 0.363
Tl 0.165 0.657 0.387
Tl 0.499 0.777 0.982
Ag 0.084 0.108 0.336
Ag 0.414 0.175 0.109
Sn 0.802 0.113 0.031
Sn 0.898 0.377 0.500
Sn 0.008 0.892 0.723
Sn 0.599 0.690 0.591
Sn 0.746 0.403 0.874
Sn 0.788 0.510 0.199
Sn 0.159 0.431 0.003
Sn 0.093 0.843 0.065
Sn 0.448 0.273 0.491
Au 0.905 0.370 0.034
Au 0.667 0.448 0.552
Au 0.836 0.668 0.672
Cl 0.565 0.082 0.938
Cl 0.805 0.880 0.926
Cl 0.703 0.041 0.183
Cl 0.594 0.366 0.244
Cl 0.963 0.345 0.313
Cl 0.940 0.156 0.503
Cl 0.111 0.515 0.578
Cl 0.141 0.919 0.571
Cl 0.198 0.911 0.852
Cl 0.481 0.661 0.417
Cl 0.682 0.925 0.612
Cl 0.422 0.727 0.706
Cl 0.298 0.266 0.628
Cl 0.687 0.241 0.694
Cl 0.569 0.512 0.841
Cl 0.667 0.665 0.145
Cl 0.919 0.553 0.810
Cl 0.838 0.648 0.393
Cl 0.986 0.121 0.789
Cl 0.320 0.284 0.970
Cl 0.290 0.602 0.157
Cl 0.237 0.547 0.874
Cl 0.331 0.951 0.147
Cl 0.028 0.851 0.264
Cl 0.063 0.087 0.109
Cl 0.452 0.036 0.436
Cl 0.295 0.282 0.345
K has 8 Cl at 3.08–3.54 Å; Tl has 7 or 8 Cl at 3.10–3.51 Å; Ag has 4 Cl at 2.54–2.83 Å; Sn has 3 or 4 Cl at 2.37–2.91 Å; Au has 1 to 9 Cl at 2.60–4.40 Å (uncounted ones from 3.44); Sn–Au contacts of 2.58–2.59 Å.

The relaxation of S9 on the coarser k-mesh, printed by the script:
step   energy/eV  volume/Å³  force/(eV/Å)  pressure/GPa  cycles
   1  -732.19358     1294.9        0.3028           0.9      17
   2  -732.18257   1320.962        0.2893         0.652      17
   3  -732.29742   1297.242        0.0478         0.106      18
   4  -732.29717   1292.703         0.047         0.073      18
   5  -732.30288   1297.525        0.0242         0.043      24

VASP's OSZICAR for S9, on the final 3×3×2 k-mesh:
       N       E                     dE             d eps       ncg     rms          rms(c)
DAV:   1    -0.732360730368E+03   -0.73236E+03   -0.10046E+01  9928   0.291E+01    0.509E+00
DAV:   2    -0.732261543503E+03    0.99187E-01   -0.25265E+00 10784   0.133E+01    0.492E+00
DAV:   3    -0.732270323882E+03   -0.87804E-02   -0.47639E-01 11200   0.447E+00    0.391E+00
DAV:   4    -0.732255233874E+03    0.15090E-01   -0.16885E-01 10192   0.456E+00    0.105E+00
DAV:   5    -0.732272188090E+03   -0.16954E-01   -0.19769E-01 11200   0.193E+00    0.775E-01
DAV:   6    -0.732273915749E+03   -0.17277E-02   -0.15214E-02 11128   0.843E-01    0.852E-01
DAV:   7    -0.732276059058E+03   -0.21433E-02   -0.47729E-03  9944   0.415E-01    0.842E-01
DAV:   8    -0.732269558671E+03    0.65004E-02   -0.62995E-03  8632   0.114E+00    0.900E-01
DAV:   9    -0.732269437241E+03    0.12143E-03   -0.80796E-03 10904   0.311E-01    0.687E-01
DAV:  10    -0.732269366663E+03    0.70578E-04   -0.62171E-04  8872   0.167E-01    0.693E-01
DAV:  11    -0.732269390246E+03   -0.23583E-04   -0.10086E-04  6168   0.628E-02    0.697E-01
DAV:  12    -0.732269436038E+03   -0.45793E-04   -0.29575E-05  4896   0.589E-02    0.703E-01
DAV:  13    -0.732269851502E+03   -0.41546E-03   -0.43710E-04  8728   0.115E-01    0.702E-01
DAV:  14    -0.732269879032E+03   -0.27530E-04   -0.26448E-04  8224   0.106E-01    0.690E-01
DAV:  15    -0.732269849989E+03    0.29043E-04   -0.18136E-04  6848   0.867E-02    0.670E-01
DAV:  16    -0.732269472823E+03    0.37717E-03   -0.16654E-04  6368   0.127E-01    0.648E-01
DAV:  17    -0.732268575543E+03    0.89728E-03   -0.24407E-03  9624   0.516E-01    0.647E-01
DAV:  18    -0.732268728825E+03   -0.15328E-03   -0.30544E-03  9952   0.172E-01    0.643E-01
DAV:  19    -0.732268810944E+03   -0.82118E-04   -0.30340E-04  7840   0.107E-01    0.680E-01
DAV:  20    -0.732268785570E+03    0.25373E-04   -0.57980E-05  5136   0.657E-02    0.671E-01
DAV:  21    -0.732268580660E+03    0.20491E-03   -0.15082E-04  7720   0.653E-02    0.610E-01
DAV:  22    -0.732268105402E+03    0.47526E-03   -0.98221E-04  9440   0.129E-01    0.443E-01
DAV:  23    -0.732268072367E+03    0.33035E-04   -0.32014E-04  9312   0.843E-02    0.414E-01
DAV:  24    -0.732268020383E+03    0.51985E-04   -0.31556E-05  4456   0.568E-02    0.383E-01
DAV:  25    -0.732268012896E+03    0.74865E-05   -0.14999E-05  3616   0.469E-02
   1 F= -.73226801E+03 E0= -.73226801E+03  d E =-.627766E-41

S24, as DFT relaxed it:
P1; a 10.120, b 10.457, c 12.818, α 72.1, β 87.1, γ 81.5
K 0.995 0.012 0.634
K 0.599 0.178 0.858
Tl 0.458 0.672 0.155
Tl 0.516 0.773 0.783
Ag 0.850 0.503 0.644
Ag 0.645 0.079 0.300
Sn 0.207 0.110 0.946
Sn 0.133 0.408 0.462
Sn 0.010 0.883 0.292
Sn 0.434 0.725 0.459
Sn 0.254 0.370 0.108
Sn 0.164 0.558 0.784
Sn 0.840 0.370 0.999
Sn 0.883 0.802 0.959
Sn 0.579 0.291 0.490
Au 0.092 0.359 0.944
Au 0.378 0.482 0.458
Au 0.198 0.691 0.371
Cl 0.403 0.118 0.051
Cl 0.198 0.873 0.050
Cl 0.344 0.066 0.793
Cl 0.383 0.506 0.705
Cl 0.078 0.311 0.659
Cl 0.102 0.210 0.417
Cl 0.910 0.530 0.421
Cl 0.860 0.941 0.428
Cl 0.835 0.855 0.188
Cl 0.640 0.698 0.558
Cl 0.309 0.877 0.545
Cl 0.501 0.890 0.295
Cl 0.734 0.294 0.344
Cl 0.408 0.270 0.264
Cl 0.417 0.513 0.996
Cl 0.182 0.772 0.812
Cl 0.153 0.546 0.196
Cl 0.051 0.661 0.608
Cl 0.046 0.108 0.195
Cl 0.700 0.199 0.084
Cl 0.706 0.459 0.827
Cl 0.746 0.533 0.090
Cl 0.627 0.868 0.978
Cl 0.823 0.790 0.769
Cl 0.912 0.054 0.872
Cl 0.561 0.056 0.543
Cl 0.742 0.268 0.630
K has 7 or 9 Cl at 3.06–3.75 Å (uncounted ones from 3.81); Tl has 6 or 10 Cl at 3.08–3.68 Å; Ag has 6 Cl at 2.64–3.13 Å; Sn has 3 Cl at 2.37–2.60 Å; Au has 2 to 5 Cl at 3.15–4.12 Å (uncounted ones from 3.88); Sn–Au contacts of 2.55–2.60 Å.

The relaxation of S24 on the coarser k-mesh, printed by the script:
step   energy/eV  volume/Å³  force/(eV/Å)  pressure/GPa  cycles
   1  -732.11893   1279.777        0.3448         0.926      15
   2  -732.10624   1305.535        0.3396         0.838      28
   3  -732.22515   1295.983        0.0532        -0.066      26
   4  -732.20378   1262.983        0.0974         0.326      28
   5  -732.22984   1280.967        0.1173         0.121      28
   6  -732.21234   1266.377         0.198         0.369      34
   7  -732.22399    1275.32        0.2571         0.125      21
   8  -732.21216   1276.255        0.1005         0.205      20
   9  -732.23102   1282.243        0.0335         0.082      22
  10  -732.23081   1276.654        0.0175         0.147      23

VASP's OSZICAR for S24, on the final 3×3×2 k-mesh:
       N       E                     dE             d eps       ncg     rms          rms(c)
DAV:   1    -0.732052070294E+03   -0.73205E+03   -0.10615E+01  8896   0.263E+01    0.857E+00
DAV:   2    -0.732215626453E+03   -0.16356E+00   -0.37768E+00 11064   0.149E+01    0.528E+00
DAV:   3    -0.732167181907E+03    0.48445E-01   -0.45009E-01  9104   0.833E+00    0.183E+00
DAV:   4    -0.732210901477E+03   -0.43720E-01   -0.47479E-01 11056   0.261E+00    0.118E+00
DAV:   5    -0.732211945977E+03   -0.10445E-02   -0.32410E-02 11200   0.128E+00    0.859E-01
DAV:   6    -0.732207962502E+03    0.39835E-02   -0.66946E-03  9504   0.112E+00    0.398E-01
DAV:   7    -0.732208208147E+03   -0.24565E-03   -0.19589E-02 11184   0.562E-01    0.141E-01
DAV:   8    -0.732208216230E+03   -0.80833E-05   -0.27628E-03  9392   0.444E-01    0.121E-01
DAV:   9    -0.732208083132E+03    0.13310E-03   -0.62652E-04  8144   0.165E-01    0.825E-02
DAV:  10    -0.732208018635E+03    0.64497E-04   -0.12575E-04  6688   0.112E-01    0.472E-02
DAV:  11    -0.732207901485E+03    0.11715E-03   -0.42684E-04  8872   0.115E-01    0.371E-02
DAV:  12    -0.732207912625E+03   -0.11141E-04   -0.86795E-05  5776   0.822E-02
   1 F= -.73220791E+03 E0= -.73220791E+03  d E =-.290126E-97

S26, as DFT relaxed it:
P1; a 10.093, b 10.493, c 12.903, α 72.2, β 87.6, γ 81.6
K 0.589 0.181 0.859
K 0.498 0.778 0.778
Tl 0.979 0.014 0.636
Tl 0.451 0.684 0.154
Ag 0.840 0.511 0.646
Ag 0.635 0.092 0.295
Sn 0.199 0.115 0.946
Sn 0.122 0.417 0.463
Sn 0.999 0.889 0.290
Sn 0.425 0.732 0.461
Sn 0.246 0.381 0.106
Sn 0.153 0.561 0.783
Sn 0.833 0.377 0.999
Sn 0.872 0.805 0.958
Sn 0.570 0.299 0.489
Au 0.085 0.363 0.945
Au 0.368 0.489 0.459
Au 0.186 0.697 0.374
Cl 0.396 0.118 0.052
Cl 0.186 0.880 0.048
Cl 0.332 0.070 0.794
Cl 0.374 0.513 0.706
Cl 0.069 0.319 0.657
Cl 0.093 0.225 0.411
Cl 0.898 0.539 0.421
Cl 0.846 0.947 0.422
Cl 0.826 0.862 0.183
Cl 0.629 0.706 0.562
Cl 0.300 0.883 0.546
Cl 0.494 0.896 0.298
Cl 0.726 0.300 0.347
Cl 0.401 0.276 0.262
Cl 0.412 0.521 0.997
Cl 0.177 0.774 0.813
Cl 0.148 0.554 0.195
Cl 0.041 0.667 0.608
Cl 0.039 0.112 0.195
Cl 0.694 0.205 0.082
Cl 0.696 0.465 0.829
Cl 0.743 0.536 0.094
Cl 0.616 0.869 0.973
Cl 0.813 0.791 0.769
Cl 0.900 0.058 0.870
Cl 0.553 0.065 0.544
Cl 0.729 0.280 0.631
K has 7 or 10 Cl at 3.07–3.64 Å; Tl has 6 or 9 Cl at 3.09–3.73 Å; Ag has 5 or 6 Cl at 2.66–2.86 Å; Sn has 3 Cl at 2.36–2.60 Å; Au has 2 to 6 Cl at 3.17–4.26 Å (uncounted ones from 3.92); Sn–Au contacts of 2.55–2.61 Å.

The relaxation of S26 on the coarser k-mesh, printed by the script:
step   energy/eV  volume/Å³  force/(eV/Å)  pressure/GPa  cycles
   1  -732.10807   1282.332         0.334         0.924      13
   2  -732.09345    1308.14        0.3223         0.682      28
   3  -732.21426   1275.637        0.0735         0.196      26
   4  -732.21904   1287.939        0.0979        -0.013      19
   5  -732.22614   1283.457        0.0205         0.085      65
   6  -732.22381   1278.321        0.0265         0.174      23
   7  -732.22663   1281.528        0.0189         0.133      18
   8  -732.22652   1287.386        0.0352         0.128      14

VASP's OSZICAR for S26, on the final 3×3×2 k-mesh:
DAV:   6    -0.815897232598E+03   -0.14098E+03   -0.13305E+03 11128   0.288E+02    0.170E+02
DAV:   7    -0.717075555367E+03    0.98822E+02   -0.54942E+02 11024   0.137E+02    0.630E+01
DAV:   8    -0.729387624978E+03   -0.12312E+02   -0.17504E+02 11200   0.958E+01    0.267E+01
DAV:   9    -0.733090986704E+03   -0.37034E+01   -0.60848E+01 11184   0.399E+01    0.213E+01
DAV:  10    -0.731130526388E+03    0.19605E+01   -0.24483E+01 11200   0.362E+01    0.157E+01
DAV:  11    -0.732075399820E+03   -0.94487E+00   -0.23688E+01 10896   0.421E+01    0.111E+01
DAV:  12    -0.733653779327E+03   -0.15784E+01   -0.16058E+01 11192   0.207E+01    0.128E+01
DAV:  13    -0.733987588790E+03   -0.33381E+00   -0.19418E+00 11168   0.826E+00    0.139E+01
DAV:  14    -0.733070435378E+03    0.91715E+00   -0.69337E-01 10312   0.974E+00    0.953E+00
DAV:  15    -0.732299684495E+03    0.77075E+00   -0.13283E+00  9056   0.131E+01    0.667E+00
DAV:  16    -0.732500638378E+03   -0.20095E+00   -0.20333E+00 11112   0.470E+00    0.555E+00
DAV:  17    -0.732525848689E+03   -0.25210E-01   -0.13433E-01 11200   0.227E+00    0.542E+00
DAV:  18    -0.732538278712E+03   -0.12430E-01   -0.21680E-02 10944   0.108E+00    0.483E+00
DAV:  19    -0.732161343149E+03    0.37694E+00   -0.73842E-01  9288   0.144E+01    0.346E+00
DAV:  20    -0.732274292253E+03   -0.11295E+00   -0.12344E+00 10672   0.435E+00    0.442E+00
DAV:  21    -0.732264443227E+03    0.98490E-02   -0.98211E-02 11184   0.191E+00    0.419E+00
DAV:  22    -0.732264039332E+03    0.40390E-03   -0.16282E-02 10736   0.882E-01    0.407E+00
DAV:  23    -0.732244140957E+03    0.19898E-01   -0.44333E-03  8944   0.990E-01    0.366E+00
DAV:  24    -0.732190271203E+03    0.53870E-01   -0.81264E-02  9200   0.370E+00    0.183E+00
DAV:  25    -0.732204733196E+03   -0.14462E-01   -0.14199E-01 10960   0.118E+00    0.158E+00
DAV:  26    -0.732206796720E+03   -0.20635E-02   -0.97303E-03 10608   0.539E-01    0.159E+00
DAV:  27    -0.732206488188E+03    0.30853E-03   -0.10268E-03  8736   0.249E-01    0.152E+00
DAV:  28    -0.732206025584E+03    0.46260E-03   -0.46679E-03  9688   0.681E-01    0.136E+00
DAV:  29    -0.732206259456E+03   -0.23387E-03   -0.67359E-03  9328   0.100E+00    0.158E+00
DAV:  30    -0.732206931028E+03   -0.67157E-03   -0.15220E-02 10512   0.602E-01    0.156E+00
DAV:  31    -0.732207222897E+03   -0.29187E-03   -0.27254E-03  9504   0.359E-01    0.153E+00
DAV:  32    -0.732207055300E+03    0.16760E-03   -0.29957E-04  7600   0.115E-01    0.153E+00
DAV:  33    -0.732207256398E+03   -0.20110E-03   -0.67988E-05  5560   0.822E-02    0.152E+00
DAV:  34    -0.732207619581E+03   -0.36318E-03   -0.26867E-05  4744   0.749E-02    0.153E+00
DAV:  35    -0.732205979123E+03    0.16405E-02   -0.57293E-03  9848   0.784E-01    0.108E+00
DAV:  36    -0.732206648577E+03   -0.66945E-03   -0.58160E-03 10080   0.266E-01    0.106E+00
DAV:  37    -0.732206287884E+03    0.36069E-03   -0.41541E-04  8168   0.115E-01    0.104E+00
DAV:  38    -0.732206378711E+03   -0.90827E-04   -0.49380E-05  5360   0.727E-02    0.105E+00
DAV:  39    -0.732206394565E+03   -0.15854E-04   -0.15507E-05  3952   0.453E-02    0.105E+00
DAV:  40    -0.732205593354E+03    0.80121E-03   -0.90352E-05  5720   0.114E-01    0.104E+00
DAV:  41    -0.732204113192E+03    0.14802E-02   -0.79222E-04  7912   0.272E-01    0.926E-01
DAV:  42    -0.732203879909E+03    0.23328E-03   -0.11775E-03  8904   0.120E-01    0.879E-01
DAV:  43    -0.732204026872E+03   -0.14696E-03   -0.66657E-05  5264   0.698E-02    0.878E-01
DAV:  44    -0.732203893185E+03    0.13369E-03   -0.11018E-05  3520   0.485E-02    0.873E-01
DAV:  45    -0.732203768987E+03    0.12420E-03   -0.88664E-06  3520   0.536E-02    0.860E-01
DAV:  46    -0.732202085857E+03    0.16831E-02   -0.15108E-03 10240   0.325E-01    0.608E-01
DAV:  47    -0.732201986682E+03    0.99175E-04   -0.11224E-03  9072   0.128E-01    0.575E-01
DAV:  48    -0.732202003591E+03   -0.16909E-04   -0.64696E-05  5320   0.555E-02    0.571E-01
DAV:  49    -0.732202032227E+03   -0.28636E-04   -0.12639E-05  3520   0.465E-02    0.569E-01
DAV:  50    -0.732202016297E+03    0.15930E-04   -0.84866E-06  3448   0.367E-02    0.569E-01
DAV:  51    -0.732201964797E+03    0.51499E-04   -0.75077E-06  3352   0.362E-02    0.558E-01
DAV:  52    -0.732200339091E+03    0.16257E-02   -0.66510E-04  7536   0.430E-01    0.427E-01
DAV:  53    -0.732200421682E+03   -0.82591E-04   -0.15673E-03  8960   0.133E-01    0.399E-01
DAV:  54    -0.732200481589E+03   -0.59907E-04   -0.70990E-05  5632   0.563E-02    0.403E-01
DAV:  55    -0.732200416609E+03    0.64979E-04   -0.89728E-06  3328   0.416E-02    0.393E-01
DAV:  56    -0.732200295061E+03    0.12155E-03   -0.12984E-05  3304   0.517E-02    0.378E-01
DAV:  57    -0.732199244249E+03    0.10508E-02   -0.20694E-03  8720   0.531E-01    0.178E-01
DAV:  58    -0.732199425924E+03   -0.18168E-03   -0.29322E-03  9400   0.202E-01    0.130E-01
DAV:  59    -0.732199476041E+03   -0.50117E-04   -0.17248E-04  6544   0.927E-02    0.141E-01
DAV:  60    -0.732199446424E+03    0.29617E-04   -0.18431E-05  3424   0.659E-02    0.139E-01
DAV:  61    -0.732199423624E+03    0.22800E-04   -0.26086E-05  3728   0.474E-02    0.137E-01
DAV:  62    -0.732199377781E+03    0.45843E-04   -0.72215E-05  4616   0.114E-01    0.136E-01
DAV:  63    -0.732199384369E+03   -0.65887E-05   -0.37866E-04  8464   0.106E-01    0.111E-01
DAV:  64    -0.732199392498E+03   -0.81284E-05   -0.36972E-05  4024   0.563E-02
   1 F= -.73219939E+03 E0= -.73219939E+03  d E =-.920662E-55

S55, as DFT relaxed it:
P1; a 9.705, b 10.950, c 12.812, α 104.8, β 101.5, γ 91.0
K 0.438 0.154 0.146
K 0.333 0.135 0.756
Tl 0.934 0.046 0.425
Tl 0.534 0.754 0.938
Ag 0.180 0.565 0.371
Ag 0.419 0.937 0.374
Sn 0.829 0.101 0.029
Sn 0.994 0.456 0.582
Sn 0.028 0.867 0.731
Sn 0.617 0.745 0.574
Sn 0.677 0.375 0.864
Sn 0.802 0.503 0.205
Sn 0.103 0.430 0.995
Sn 0.123 0.831 0.105
Sn 0.452 0.317 0.483
Au 0.869 0.343 0.034
Au 0.645 0.496 0.573
Au 0.864 0.662 0.648
Cl 0.562 0.080 0.940
Cl 0.836 0.881 0.923
Cl 0.761 0.033 0.181
Cl 0.601 0.443 0.270
Cl 0.944 0.323 0.395
Cl 0.035 0.288 0.668
Cl 0.235 0.529 0.583
Cl 0.142 0.907 0.590
Cl 0.233 0.888 0.876
Cl 0.425 0.704 0.414
Cl 0.693 0.928 0.524
Cl 0.483 0.838 0.705
Cl 0.296 0.169 0.519
Cl 0.655 0.221 0.686
Cl 0.440 0.437 0.810
Cl 0.718 0.688 0.148
Cl 0.774 0.564 0.824
Cl 0.932 0.639 0.386
Cl 0.972 0.080 0.794
Cl 0.301 0.301 0.984
Cl 0.220 0.580 0.170
Cl 0.153 0.572 0.888
Cl 0.393 0.870 0.149
Cl 0.142 0.879 0.315
Cl 0.109 0.073 0.126
Cl 0.573 0.145 0.383
Cl 0.287 0.338 0.319
K has 8 or 10 Cl at 3.05–3.69 Å; Tl has 8 Cl at 3.06–3.66 Å; Ag has 5 or 6 Cl at 2.58–3.15 Å; Sn has 3 or 4 Cl at 2.36–2.81 Å; Au has 0 to 3 Cl at 3.00–3.71 Å (uncounted ones from 3.78); Sn–Au contacts of 2.56–2.58 Å.

The relaxation of S55 on the coarser k-mesh, printed by the script:
step   energy/eV  volume/Å³  force/(eV/Å)  pressure/GPa  cycles
   1  -731.96376   1304.483        0.2953         1.011      13
   2  -731.95004   1330.738        0.2867         0.802      21
   3  -732.07598   1306.698        0.0609         0.154      24
   4  -732.06926   1291.173        0.0555         0.215      18
   5  -732.07203   1290.752        0.0345         0.251      31
   6  -732.07175   1293.239        0.0914         0.222      22
   7  -732.07995   1294.285        0.0742         0.243      19
   8  -732.07385   1294.063         0.074         0.205      19
   9  -732.07609   1290.711        0.3678         0.172      71
  10  -732.04728   1282.823        0.1716         0.257      21
  11  -732.06904   1286.714        0.0364         0.252      29

VASP's OSZICAR for S55, on the final 3×2×2 k-mesh:
       N       E                     dE             d eps       ncg     rms          rms(c)
DAV:   1    -0.732151492528E+03   -0.73215E+03   -0.12588E+01  7936   0.262E+01    0.906E+00
DAV:   2    -0.732086771954E+03    0.64721E-01   -0.18626E+00  8912   0.119E+01    0.537E+00
DAV:   3    -0.732038531393E+03    0.48241E-01   -0.46481E-01  8640   0.618E+00    0.159E+00
DAV:   4    -0.732047776840E+03   -0.92454E-02   -0.20737E-01  8808   0.319E+00    0.764E-01
DAV:   5    -0.732046507173E+03    0.12697E-02   -0.51555E-02  8960   0.152E+00    0.454E-01
DAV:   6    -0.732045363669E+03    0.11435E-02   -0.10332E-02  8824   0.814E-01    0.253E-01
DAV:   7    -0.732044652908E+03    0.71076E-03   -0.30224E-03  8648   0.398E-01    0.101E-01
DAV:   8    -0.732044058192E+03    0.59472E-03   -0.15960E-03  8408   0.304E-01    0.677E-02
DAV:   9    -0.732044052852E+03    0.53404E-05   -0.68800E-04  8136   0.130E-01    0.557E-02
DAV:  10    -0.732044036232E+03    0.16620E-04   -0.65442E-05  4584   0.728E-02    0.407E-02
DAV:  11    -0.732044029529E+03    0.67030E-05   -0.34434E-05  3784   0.711E-02
   1 F= -.73204403E+03 E0= -.73204403E+03  d E =-.977044E-14

S159, as DFT relaxed it:
P1; a 9.263, b 9.643, c 14.913, α 95.7, β 101.4, γ 103.7
K 0.404 0.138 0.355
K 0.403 0.598 0.496
Tl 0.006 0.041 0.035
Tl 0.944 0.504 0.203
Ag 0.983 0.873 0.723
Ag 0.986 0.755 0.494
Sn 0.612 0.232 0.950
Sn 0.723 0.878 0.229
Sn 0.770 0.433 0.698
Sn 0.402 0.006 0.644
Sn 0.937 0.265 0.455
Sn 0.408 0.508 0.207
Sn 0.291 0.796 0.039
Sn 0.181 0.295 0.834
Sn 0.536 0.717 0.820
Au 0.527 0.687 0.098
Au 0.168 0.134 0.662
Au 0.416 0.200 0.794
Cl 0.955 0.823 0.309
Cl 0.643 0.993 0.979
Cl 0.935 0.994 0.556
Cl 0.851 0.125 0.222
Cl 0.876 0.352 0.981
Cl 0.473 0.483 0.699
Cl 0.337 0.014 0.151
Cl 0.213 0.260 0.477
Cl 0.638 0.935 0.368
Cl 0.772 0.613 0.586
Cl 0.600 0.878 0.657
Cl 0.822 0.747 0.831
Cl 0.581 0.470 0.347
Cl 0.303 0.909 0.481
Cl 0.198 0.305 0.220
Cl 0.032 0.526 0.419
Cl 0.029 0.713 0.056
Cl 0.214 0.780 0.672
Cl 0.235 0.304 0.998
Cl 0.153 0.537 0.844
Cl 0.594 0.301 0.105
Cl 0.923 0.135 0.805
Cl 0.225 0.925 0.907
Cl 0.606 0.218 0.570
Cl 0.013 0.385 0.627
Cl 0.579 0.559 0.954
Cl 0.290 0.674 0.288
K has 7 or 8 Cl at 3.05–3.38 Å; Tl has 8 or 9 Cl at 3.07–3.62 Å; Ag has 6 Cl at 2.54–3.09 Å; Sn has 3 or 4 Cl at 2.37–2.91 Å; Au has 1 or 3 Cl at 2.41–3.79 Å (uncounted ones from 3.13); Sn–Au contacts of 2.59–2.60 Å.

The relaxation of S159 on the coarser k-mesh, printed by the script:
step   energy/eV  volume/Å³  force/(eV/Å)  pressure/GPa  cycles
   1  -731.97216   1252.096        0.3212         0.902      15
   2  -731.95572   1277.294        0.3103         0.631      19
   3  -732.07598    1250.12        0.0872         0.241      37
   4  -732.07953   1257.006        0.0714        -0.013      34
   5  -732.08331   1253.456        0.0318         0.047      19

VASP's OSZICAR for S159, on the final 3×3×2 k-mesh:
       N       E                     dE             d eps       ncg     rms          rms(c)
DAV:   1    -0.732807329724E+03   -0.73281E+03   -0.14686E+01  9960   0.453E+01    0.108E+01
DAV:   2    -0.732428174942E+03    0.37915E+00   -0.52201E+00 11104   0.200E+01    0.680E+00
DAV:   3    -0.732065372549E+03    0.36280E+00   -0.65384E-01  9696   0.107E+01    0.276E+00
DAV:   4    -0.732104272841E+03   -0.38900E-01   -0.91447E-01 11096   0.479E+00    0.210E+00
DAV:   5    -0.732083213917E+03    0.21059E-01   -0.11981E-01 10928   0.326E+00    0.996E-01
DAV:   6    -0.732087125808E+03   -0.39119E-02   -0.10590E-01 11056   0.184E+00    0.619E-01
DAV:   7    -0.732087850376E+03   -0.72457E-03   -0.26347E-02 11192   0.103E+00    0.548E-01
DAV:   8    -0.732086182969E+03    0.16674E-02   -0.31522E-03  9960   0.561E-01    0.468E-01
DAV:   9    -0.732084518629E+03    0.16643E-02   -0.10080E-02 10952   0.463E-01    0.222E-01
DAV:  10    -0.732084611466E+03   -0.92837E-04   -0.21057E-03 10648   0.293E-01    0.197E-01
DAV:  11    -0.732084467594E+03    0.14387E-03   -0.40831E-04  9696   0.176E-01    0.149E-01
DAV:  12    -0.732084376164E+03    0.91430E-04   -0.44643E-04  8816   0.117E-01    0.621E-02
DAV:  13    -0.732084248414E+03    0.12775E-03   -0.87512E-05  5904   0.117E-01    0.210E-02
DAV:  14    -0.732084248183E+03    0.23107E-06   -0.26772E-04  8056   0.724E-02    0.311E-02
DAV:  15    -0.732084243550E+03    0.46327E-05   -0.16094E-05  4320   0.605E-02
   1 F= -.73208424E+03 E0= -.73208424E+03  d E =-.164147E-62

S184, as DFT relaxed it:
P1; a 9.205, b 9.669, c 14.909, α 95.8, β 101.1, γ 103.6
K 0.006 0.044 0.035
K 0.405 0.601 0.494
Tl 0.422 0.148 0.356
Tl 0.944 0.506 0.204
Ag 0.984 0.874 0.722
Ag 0.987 0.758 0.492
Sn 0.616 0.232 0.950
Sn 0.726 0.874 0.229
Sn 0.772 0.436 0.700
Sn 0.405 0.006 0.644
Sn 0.938 0.267 0.456
Sn 0.406 0.512 0.204
Sn 0.288 0.797 0.038
Sn 0.183 0.295 0.835
Sn 0.535 0.717 0.819
Au 0.527 0.691 0.095
Au 0.171 0.135 0.663
Au 0.420 0.200 0.795
Cl 0.962 0.822 0.306
Cl 0.654 0.994 0.978
Cl 0.938 0.996 0.557
Cl 0.853 0.119 0.219
Cl 0.881 0.353 0.983
Cl 0.472 0.485 0.698
Cl 0.330 0.014 0.150
Cl 0.216 0.261 0.476
Cl 0.644 0.927 0.369
Cl 0.774 0.611 0.585
Cl 0.603 0.877 0.657
Cl 0.823 0.746 0.829
Cl 0.590 0.489 0.344
Cl 0.308 0.912 0.481
Cl 0.200 0.309 0.222
Cl 0.035 0.527 0.420
Cl 0.023 0.719 0.055
Cl 0.215 0.780 0.671
Cl 0.236 0.302 0.998
Cl 0.153 0.536 0.844
Cl 0.594 0.298 0.105
Cl 0.924 0.136 0.805
Cl 0.226 0.926 0.906
Cl 0.610 0.218 0.573
Cl 0.016 0.384 0.627
Cl 0.579 0.558 0.952
Cl 0.288 0.678 0.284
K has 8 or 9 Cl at 3.04–3.60 Å; Tl has 7 or 8 Cl at 3.09–3.68 Å; Ag has 6 Cl at 2.55–3.10 Å; Sn has 3 or 4 Cl at 2.37–3.08 Å (uncounted ones from 3.15); Au has 1 or 3 Cl at 2.41–3.78 Å (uncounted ones from 3.12); Sn–Au contacts of 2.60 Å.

The relaxation of S184 on the coarser k-mesh, printed by the script:
step   energy/eV  volume/Å³  force/(eV/Å)  pressure/GPa  cycles
   1   -731.9439   1250.255        0.3196         0.909      14
   2  -731.92821   1275.418        0.3086         0.623      28
   3  -732.05082   1250.887        0.0752          0.16      30
   4  -732.05256   1252.698        0.0735         0.022      20
   5  -732.06112    1250.42        0.0241         0.047       5

VASP's OSZICAR for S184, on the final 3×3×2 k-mesh:
       N       E                     dE             d eps       ncg     rms          rms(c)
DAV:   1    -0.731986808551E+03   -0.73199E+03   -0.10573E+01  9624   0.172E+01    0.601E+00
DAV:   2    -0.732033933183E+03   -0.47125E-01   -0.12568E+00 11120   0.876E+00    0.406E+00
DAV:   3    -0.732052086124E+03   -0.18153E-01   -0.30755E-01 10880   0.427E+00    0.157E+00
DAV:   4    -0.732061740326E+03   -0.96542E-02   -0.11901E-01 11120   0.211E+00    0.599E-01
DAV:   5    -0.732060821967E+03    0.91836E-03   -0.26925E-02 10880   0.122E+00    0.357E-01
DAV:   6    -0.732060405016E+03    0.41695E-03   -0.60896E-03 11072   0.529E-01    0.194E-01
DAV:   7    -0.732059863441E+03    0.54158E-03   -0.17650E-03 10880   0.275E-01    0.698E-02
DAV:   8    -0.732059921584E+03   -0.58144E-04   -0.55092E-04  9720   0.187E-01    0.426E-02
DAV:   9    -0.732059936119E+03   -0.14535E-04   -0.14218E-04  7768   0.860E-02    0.323E-02
DAV:  10    -0.732059875840E+03    0.60279E-04   -0.27676E-05  4896   0.767E-02    0.192E-02
DAV:  11    -0.732059821848E+03    0.53991E-04   -0.30203E-05  4568   0.474E-02    0.773E-03
DAV:  12    -0.732059834533E+03   -0.12685E-04   -0.13170E-05  4000   0.556E-02
   1 F= -.73205983E+03 E0= -.73205983E+03  d E =-.168010E-52

S1392, as DFT relaxed it:
Cm; a 26.372, b 7.160, c 17.466, α 90.0, β 130.1, γ 90.0
K 2a 0.381 0.500 0.216
K 2a 0.224 0.000 0.229
Tl 2a 0.372 0.500 0.546
Tl 2a 0.736 0.500 0.559
Ag 2a 0.544 0.000 0.265
Ag 2a 0.887 0.000 0.856
Sn 2a 0.616 0.500 0.798
Sn 2a 0.161 0.500 0.292
Sn 2a 0.369 0.000 0.006
Sn 2a 0.543 0.500 0.450
Sn 2a 0.688 0.000 0.997
Sn 2a 0.452 0.000 0.753
Sn 2a 0.510 0.500 0.039
Sn 2a 0.701 0.000 0.677
Sn 2a 0.452 0.000 0.435
Au 2a 0.742 0.500 0.905
Au 2a 0.567 0.000 0.925
Au 2a 0.577 0.000 0.590
Cl 2a 0.733 0.000 0.578
Cl 4b 0.783 0.236 0.790
Cl 4b 0.592 0.255 0.413
Cl 2a 0.428 0.000 0.277
Cl 4b 0.376 0.254 0.383
Cl 4b 0.262 0.240 0.097
Cl 2a 0.577 0.500 0.888
Cl 4b 0.083 0.252 0.063
Cl 4b 0.381 0.739 0.721
Cl 2a 0.223 0.500 0.230
Cl 4b 0.240 0.752 0.410
Cl 2a 0.925 0.500 0.941
Cl 4b 0.439 0.249 0.125
Cl 2a 0.642 0.500 0.628
Cl 4b 0.543 0.746 0.686
Cl 2a 0.716 0.000 0.890
Cl 2a 0.402 0.000 0.579
Cl 2a 0.578 0.500 0.219
K has 6 or 11 Cl at 3.05–3.74 Å (uncounted ones from 3.71); Tl has 8 or 9 Cl at 3.21–3.63 Å; Ag has 4 or 5 Cl at 2.73–3.20 Å; Sn has 3 Cl at 2.38–2.51 Å; Au has 2 or 7 Cl at 2.79–3.73 Å (uncounted ones from 3.67); Sn–Au contacts of 2.54–2.58 Å; Ag–Sn contacts of 2.71–2.81 Å.

The relaxation of S1392 on the coarser k-mesh, printed by the script:
step   energy/eV  volume/Å³  force/(eV/Å)  pressure/GPa  cycles
   1  -731.19191   1253.989        0.4032         0.882      13
   2  -731.17731   1279.229        0.4062         0.559      13
   3  -731.28581   1262.752        0.0995         0.029      17
   4  -731.28837   1261.232        0.0873        -0.003      23
   5  -731.29389   1260.607        0.0358         0.059      16

VASP's OSZICAR for S1392, on the final 4×2×2 k-mesh:
       N       E                     dE             d eps       ncg     rms          rms(c)
DAV:   1    -0.731541103408E+03   -0.73154E+03   -0.10354E+01 10112   0.237E+01    0.611E+00
DAV:   2    -0.731340587240E+03    0.20052E+00   -0.18828E+00 10520   0.144E+01    0.446E+00
DAV:   3    -0.731326243983E+03    0.14343E-01   -0.52176E-01 11200   0.504E+00    0.279E+00
DAV:   4    -0.731339242295E+03   -0.12998E-01   -0.14665E-01 10944   0.291E+00    0.730E-01
DAV:   5    -0.731341927282E+03   -0.26850E-02   -0.49422E-02 11176   0.157E+00    0.444E-01
DAV:   6    -0.731341343579E+03    0.58370E-03   -0.75962E-03 11200   0.814E-01    0.322E-01
DAV:   7    -0.731340756896E+03    0.58668E-03   -0.22416E-03 10952   0.389E-01    0.165E-01
DAV:   8    -0.731340790128E+03   -0.33232E-04   -0.95463E-04  9552   0.295E-01    0.599E-02
DAV:   9    -0.731340770452E+03    0.19676E-04   -0.33675E-04  8728   0.135E-01    0.355E-02
DAV:  10    -0.731340770377E+03    0.75401E-07   -0.23983E-05  4680   0.710E-02
   1 F= -.73134077E+03 E0= -.73134077E+03  d E =-.250406E-19
